# Phonons of S324 in DFT: MnV3Pd2F21

Calculated with VASP (r²SCAN+rVV10) and phonopy.

## The displacements

| Run | Atom | Displacement (Å) | Energy above the undisplaced cell (meV) | Restoring force over displacement (eV/Å²) | Electronic steps |
| --- | --- | --- | --- | --- | --- |
| 1 | F 1 | 0.0200 0.0000 0.0000 | 0.51 | 2.797 | 35 |
| 2 | F 1 | 0.0000 0.0200 0.0000 | 0.67 | 2.850 | 32 |
| 3 | F 1 | 0.0065 0.0094 0.0164 | 4.62 | 21.569 | 36 |
| 4 | F 2 | 0.0200 0.0000 0.0000 | 0.43 | 2.860 | 38 |
| 5 | F 2 | 0.0000 0.0200 0.0000 | 0.44 | 3.018 | 36 |
| 6 | F 2 | 0.0065 0.0094 0.0164 | 3.86 | 20.598 | 36 |
| 7 | F 3 | 0.0200 0.0000 0.0000 | 0.63 | 2.719 | 36 |
| 8 | F 3 | 0.0000 0.0200 0.0000 | 0.62 | 2.611 | 36 |
| 9 | F 3 | 0.0065 0.0094 0.0164 | 3.33 | 17.317 | 41 |
| 10 | F 4 | 0.0200 0.0000 0.0000 | 0.46 | 2.739 | 36 |
| 11 | F 4 | 0.0000 0.0200 0.0000 | 0.66 | 3.152 | 39 |
| 12 | F 4 | 0.0065 0.0094 0.0164 | 3.47 | 17.673 | 34 |
| 13 | F 5 | 0.0200 0.0000 0.0000 | 2.96 | 16.744 | 30 |
| 14 | F 5 | 0.0000 0.0200 0.0000 | 0.49 | 2.581 | 36 |
| 15 | F 5 | 0.0065 0.0094 0.0164 | 1.60 | 8.424 | 39 |
| 16 | F 6 | 0.0200 0.0000 0.0000 | 2.19 | 16.383 | 37 |
| 17 | F 6 | 0.0000 0.0200 0.0000 | 0.58 | 2.119 | 33 |
| 18 | F 6 | 0.0065 0.0094 0.0164 | 0.50 | 5.092 | 34 |
| 19 | F 7 | 0.0200 0.0000 0.0000 | 2.26 | 10.319 | 36 |
| 20 | F 7 | 0.0000 0.0200 0.0000 | 2.57 | 11.113 | 46 |
| 21 | F 7 | 0.0065 0.0094 0.0164 | 1.71 | 7.664 | 36 |
| 22 | F 8 | 0.0200 0.0000 0.0000 | 2.07 | 9.920 | 37 |
| 23 | F 8 | 0.0000 0.0200 0.0000 | 1.98 | 10.541 | 38 |
| 24 | F 8 | 0.0065 0.0094 0.0164 | 0.73 | 4.304 | 40 |
| 25 | F 9 | 0.0200 0.0000 0.0000 | 1.28 | 7.578 | 50 |
| 26 | F 9 | 0.0000 0.0200 0.0000 | 1.22 | 7.706 | 41 |
| 27 | F 9 | 0.0065 0.0094 0.0164 | 1.91 | 10.971 | 33 |
| 28 | F 10 | 0.0200 0.0000 0.0000 | 1.24 | 6.916 | 52 |
| 29 | F 10 | 0.0000 0.0200 0.0000 | 2.06 | 8.989 | 33 |
| 30 | F 10 | 0.0065 0.0094 0.0164 | 2.19 | 10.064 | 41 |
| 31 | F 11 | 0.0200 0.0000 0.0000 | 1.92 | 10.028 | 32 |
| 32 | F 11 | 0.0000 0.0200 0.0000 | 2.13 | 10.477 | 33 |
| 33 | F 11 | 0.0065 0.0094 0.0164 | 1.48 | 7.409 | 38 |
| 34 | F 12 | 0.0200 0.0000 0.0000 | 2.29 | 11.249 | 41 |
| 35 | F 12 | 0.0000 0.0200 0.0000 | 1.99 | 10.336 | 42 |
| 36 | F 12 | 0.0065 0.0094 0.0164 | 0.71 | 3.485 | 37 |
| 37 | F 13 | 0.0200 0.0000 0.0000 | 1.55 | 8.671 | 34 |
| 38 | F 13 | 0.0000 0.0200 0.0000 | 1.50 | 8.442 | 39 |
| 39 | F 13 | 0.0065 0.0094 0.0164 | 1.92 | 10.886 | 28 |
| 40 | F 14 | 0.0200 0.0000 0.0000 | 1.29 | 7.187 | 33 |
| 41 | F 14 | 0.0000 0.0200 0.0000 | 2.04 | 9.700 | 39 |
| 42 | F 14 | 0.0065 0.0094 0.0164 | 1.78 | 8.987 | 34 |
| 43 | F 15 | 0.0200 0.0000 0.0000 | 0.80 | 3.055 | 36 |
| 44 | F 15 | 0.0000 0.0200 0.0000 | 0.52 | 2.990 | 35 |
| 45 | F 15 | 0.0065 0.0094 0.0164 | 4.85 | 22.839 | 38 |
| 46 | F 17 | 0.0200 0.0000 0.0000 | 0.45 | 2.767 | 35 |
| 47 | F 17 | 0.0000 0.0200 0.0000 | 0.70 | 2.823 | 33 |
| 48 | F 17 | 0.0065 0.0094 0.0164 | 2.99 | 14.782 | 40 |
| 49 | F 19 | 0.0200 0.0000 0.0000 | 2.94 | 16.334 | 32 |
| 50 | F 19 | 0.0000 0.0200 0.0000 | 0.61 | 2.540 | 38 |
| 51 | F 19 | 0.0065 0.0094 0.0164 | 1.63 | 8.213 | 37 |
| 52 | F 21 | 0.0200 0.0000 0.0000 | 2.02 | 10.743 | 34 |
| 53 | F 21 | 0.0000 0.0200 0.0000 | 2.14 | 10.926 | 36 |
| 54 | F 21 | 0.0065 0.0094 0.0164 | 1.51 | 8.110 | 32 |
| 55 | F 22 | 0.0200 0.0000 0.0000 | 2.34 | 11.008 | 40 |
| 56 | F 22 | 0.0000 0.0200 0.0000 | 2.14 | 10.581 | 37 |
| 57 | F 22 | 0.0065 0.0094 0.0164 | 0.79 | 3.709 | 37 |
| 58 | F 23 | 0.0200 0.0000 0.0000 | 1.72 | 9.597 | 32 |
| 59 | F 23 | 0.0000 0.0200 0.0000 | 1.92 | 10.317 | 36 |
| 60 | F 23 | 0.0065 0.0094 0.0164 | 2.15 | 11.258 | 36 |
| 61 | F 24 | 0.0200 0.0000 0.0000 | 2.21 | 9.600 | 40 |
| 62 | F 24 | 0.0000 0.0200 0.0000 | 1.61 | 10.368 | 43 |
| 63 | F 24 | 0.0065 0.0094 0.0164 | 0.94 | 6.964 | 37 |
| 64 | V 43 | 0.0200 0.0000 0.0000 | 5.93 | 29.547 | 32 |
| 65 | V 43 | 0.0000 0.0200 0.0000 | 6.68 | 33.294 | 32 |
| 66 | V 43 | 0.0065 0.0094 0.0164 | 9.40 | 46.962 | 31 |
| 67 | V 44 | 0.0200 0.0000 0.0000 | 4.66 | 23.249 | 35 |
| 68 | V 44 | 0.0000 0.0200 0.0000 | 4.68 | 23.388 | 32 |
| 69 | V 44 | 0.0065 0.0094 0.0164 | 8.70 | 43.490 | 32 |
| 70 | V 45 | 0.0200 0.0000 0.0000 | 6.25 | 29.459 | 36 |
| 71 | V 45 | 0.0000 0.0200 0.0000 | 6.46 | 31.760 | 33 |
| 72 | V 45 | 0.0065 0.0094 0.0164 | 9.24 | 46.195 | 51 |
| 73 | V 46 | 0.0200 0.0000 0.0000 | 5.70 | 26.217 | 38 |
| 74 | V 46 | 0.0000 0.0200 0.0000 | 4.83 | 24.952 | 40 |
| 75 | V 46 | 0.0065 0.0094 0.0164 | 8.14 | 40.476 | 33 |
| 76 | Mn 49 | 0.0200 0.0000 0.0000 | 6.53 | 32.899 | 34 |
| 77 | Mn 49 | 0.0000 0.0200 0.0000 | 3.69 | 17.139 | 44 |
| 78 | Mn 49 | 0.0065 0.0094 0.0164 | 6.10 | 29.081 | 42 |
| 79 | Pd 51 | 0.0200 0.0000 0.0000 | 3.01 | 14.382 | 36 |
| 80 | Pd 51 | 0.0000 0.0200 0.0000 | 2.71 | 13.167 | 37 |
| 81 | Pd 51 | 0.0065 0.0094 0.0164 | 3.32 | 15.387 | 39 |
| 82 | Pd 53 | 0.0200 0.0000 0.0000 | 3.16 | 15.691 | 32 |
| 83 | Pd 53 | 0.0000 0.0200 0.0000 | 2.79 | 13.889 | 39 |
| 84 | Pd 53 | 0.0065 0.0094 0.0164 | 3.24 | 16.156 | 34 |
| 85 | Pd 54 | 0.0200 0.0000 0.0000 | 6.52 | 32.554 | 37 |
| 86 | Pd 54 | 0.0000 0.0200 0.0000 | 3.91 | 19.444 | 41 |
| 87 | Pd 54 | 0.0065 0.0094 0.0164 | 5.20 | 25.930 | 41 |
| 88 | F 1 | −0.0200 0.0000 0.0000 | 0.60 | 2.798 | 40 |
| 89 | F 1 | −0.0000 −0.0200 0.0000 | 0.45 | 2.833 | 39 |
| 90 | F 1 | −0.0065 −0.0094 −0.0164 | 3.70 | 19.908 | 37 |
| 91 | F 2 | −0.0200 0.0000 0.0000 | 0.72 | 2.809 | 36 |
| 92 | F 2 | −0.0000 −0.0200 0.0000 | 0.80 | 3.047 | 36 |
| 93 | F 2 | −0.0065 −0.0094 −0.0164 | 4.74 | 22.382 | 40 |
| 94 | F 3 | −0.0200 0.0000 0.0000 | 0.46 | 2.578 | 37 |
| 95 | F 3 | −0.0000 −0.0200 0.0000 | 0.49 | 2.629 | 34 |
| 96 | F 3 | −0.0065 −0.0094 −0.0164 | 3.92 | 18.637 | 32 |
| 97 | F 4 | −0.0200 0.0000 0.0000 | 0.68 | 2.897 | 38 |
| 98 | F 4 | −0.0000 −0.0200 0.0000 | 0.58 | 3.039 | 34 |
| 99 | F 4 | −0.0065 −0.0094 −0.0164 | 3.40 | 16.548 | 38 |
| 100 | F 5 | −0.0200 0.0000 0.0000 | 3.91 | 17.743 | 35 |
| 101 | F 5 | −0.0000 −0.0200 0.0000 | 0.54 | 2.486 | 39 |
| 102 | F 5 | −0.0065 −0.0094 −0.0164 | 1.81 | 8.746 | 33 |
| 103 | F 6 | −0.0200 0.0000 0.0000 | 4.53 | 17.100 | 37 |
| 104 | F 6 | −0.0000 −0.0200 0.0000 | 0.25 | 2.077 | 34 |
| 105 | F 6 | −0.0065 −0.0094 −0.0164 | 1.53 | 5.056 | 40 |
| 106 | F 7 | −0.0200 0.0000 0.0000 | 1.81 | 9.815 | 34 |
| 107 | F 7 | −0.0000 −0.0200 0.0000 | 1.85 | 10.738 | 34 |
| 108 | F 7 | −0.0065 −0.0094 −0.0164 | 1.33 | 7.540 | 34 |
| 109 | F 8 | −0.0200 0.0000 0.0000 | 1.81 | 9.379 | 33 |
| 110 | F 8 | −0.0000 −0.0200 0.0000 | 2.35 | 10.994 | 38 |
| 111 | F 8 | −0.0065 −0.0094 −0.0164 | 0.99 | 4.243 | 33 |
| 112 | F 9 | −0.0200 0.0000 0.0000 | 1.74 | 7.374 | 33 |
| 113 | F 9 | −0.0000 −0.0200 0.0000 | 1.88 | 7.771 | 40 |
| 114 | F 9 | −0.0065 −0.0094 −0.0164 | 2.67 | 11.694 | 38 |
| 115 | F 10 | −0.0200 0.0000 0.0000 | 1.50 | 6.742 | 36 |
| 116 | F 10 | −0.0000 −0.0200 0.0000 | 1.54 | 8.944 | 48 |
| 117 | F 10 | −0.0065 −0.0094 −0.0164 | 1.72 | 9.458 | 34 |
| 118 | F 11 | −0.0200 0.0000 0.0000 | 2.24 | 10.652 | 32 |
| 119 | F 11 | −0.0000 −0.0200 0.0000 | 2.18 | 10.979 | 34 |
| 120 | F 11 | −0.0065 −0.0094 −0.0164 | 1.54 | 7.560 | 31 |
| 121 | F 12 | −0.0200 0.0000 0.0000 | 2.42 | 11.983 | 30 |
| 122 | F 12 | −0.0000 −0.0200 0.0000 | 2.02 | 9.658 | 33 |
| 123 | F 12 | −0.0065 −0.0094 −0.0164 | 0.72 | 3.554 | 36 |
| 124 | F 13 | −0.0200 0.0000 0.0000 | 2.00 | 9.009 | 46 |
| 125 | F 13 | −0.0000 −0.0200 0.0000 | 1.98 | 8.637 | 41 |
| 126 | F 13 | −0.0065 −0.0094 −0.0164 | 2.30 | 10.311 | 40 |
| 127 | F 14 | −0.0200 0.0000 0.0000 | 1.68 | 7.358 | 39 |
| 128 | F 14 | −0.0000 −0.0200 0.0000 | 1.82 | 9.632 | 33 |
| 129 | F 14 | −0.0065 −0.0094 −0.0164 | 1.95 | 9.582 | 33 |
| 130 | F 15 | −0.0200 0.0000 0.0000 | 0.47 | 3.155 | 33 |
| 131 | F 15 | −0.0000 −0.0200 0.0000 | 0.66 | 2.980 | 36 |
| 132 | F 15 | −0.0065 −0.0094 −0.0164 | 3.93 | 20.975 | 38 |
| 133 | F 17 | −0.0200 0.0000 0.0000 | 0.67 | 2.872 | 35 |
| 134 | F 17 | −0.0000 −0.0200 0.0000 | 0.48 | 2.923 | 38 |
| 135 | F 17 | −0.0065 −0.0094 −0.0164 | 3.11 | 15.518 | 33 |
| 136 | F 19 | −0.0200 0.0000 0.0000 | 3.80 | 17.247 | 36 |
| 137 | F 19 | −0.0000 −0.0200 0.0000 | 0.41 | 2.558 | 35 |
| 138 | F 19 | −0.0065 −0.0094 −0.0164 | 1.75 | 8.631 | 38 |
| 139 | F 21 | −0.0200 0.0000 0.0000 | 2.16 | 10.284 | 39 |
| 140 | F 21 | −0.0000 −0.0200 0.0000 | 2.14 | 10.380 | 33 |
| 141 | F 21 | −0.0065 −0.0094 −0.0164 | 1.76 | 7.897 | 32 |
| 142 | F 22 | −0.0200 0.0000 0.0000 | 1.93 | 10.282 | 31 |
| 143 | F 22 | −0.0000 −0.0200 0.0000 | 2.21 | 11.004 | 40 |
| 144 | F 22 | −0.0065 −0.0094 −0.0164 | 0.70 | 3.658 | 37 |
| 145 | F 23 | −0.0200 0.0000 0.0000 | 2.01 | 9.006 | 45 |
| 146 | F 23 | −0.0000 −0.0200 0.0000 | 2.19 | 10.104 | 29 |
| 147 | F 23 | −0.0065 −0.0094 −0.0164 | 2.50 | 11.754 | 31 |
| 148 | F 24 | −0.0200 0.0000 0.0000 | 1.58 | 9.224 | 32 |
| 149 | F 24 | −0.0000 −0.0200 0.0000 | 2.63 | 10.712 | 33 |
| 150 | F 24 | −0.0065 −0.0094 −0.0164 | 1.78 | 6.679 | 40 |
| 151 | V 45 | −0.0200 0.0000 0.0000 | 5.62 | 29.917 | 33 |
| 152 | V 45 | −0.0000 −0.0200 0.0000 | 6.26 | 31.662 | 31 |
| 153 | V 45 | −0.0065 −0.0094 −0.0164 | 9.24 | 45.991 | 39 |
| 154 | V 46 | −0.0200 0.0000 0.0000 | 4.62 | 25.258 | 29 |
| 155 | V 46 | −0.0000 −0.0200 0.0000 | 5.23 | 25.050 | 30 |
| 156 | V 46 | −0.0065 −0.0094 −0.0164 | 8.11 | 40.677 | 33 |
| 157 | Mn 49 | −0.0200 0.0000 0.0000 | 6.63 | 33.074 | 35 |
| 158 | Mn 49 | −0.0000 −0.0200 0.0000 | 3.19 | 17.251 | 40 |
| 159 | Mn 49 | −0.0065 −0.0094 −0.0164 | 5.44 | 28.611 | 32 |
| 160 | Pd 51 | −0.0200 0.0000 0.0000 | 2.72 | 14.292 | 31 |
| 161 | Pd 51 | −0.0000 −0.0200 0.0000 | 2.55 | 12.970 | 32 |
| 162 | Pd 51 | −0.0065 −0.0094 −0.0164 | 2.85 | 15.300 | 33 |
| 163 | V 43 | −0.0200 0.0000 0.0000 | 5.91 | 29.556 | 29 |
| 164 | V 43 | −0.0000 −0.0200 0.0000 | 6.67 | 33.297 | 39 |
| 165 | V 43 | −0.0065 −0.0094 −0.0164 | 9.40 | 46.974 | 33 |
| 166 | V 44 | −0.0200 0.0000 0.0000 | 4.68 | 23.250 | 31 |
| 167 | V 44 | −0.0000 −0.0200 0.0000 | 4.69 | 23.380 | 43 |
| 168 | V 44 | −0.0065 −0.0094 −0.0164 | 8.72 | 43.479 | 41 |
| 169 | Pd 53 | −0.0200 0.0000 0.0000 | 3.14 | 15.682 | 38 |
| 170 | Pd 53 | −0.0000 −0.0200 0.0000 | 2.79 | 13.887 | 33 |
| 171 | Pd 53 | −0.0065 −0.0094 −0.0164 | 3.25 | 16.166 | 41 |
| 172 | Pd 54 | −0.0200 0.0000 0.0000 | 6.51 | 32.555 | 33 |
| 173 | Pd 54 | −0.0000 −0.0200 0.0000 | 3.89 | 19.448 | 33 |
| 174 | Pd 54 | −0.0065 −0.0094 −0.0164 | 5.21 | 25.938 | 32 |

## The run that the report quotes

```
DAV:  27    -0.469837689147E+03    0.12250E-02   -0.11303E-03 17728   0.371E-01    0.142E-01
DAV:  28    -0.469837418370E+03    0.27078E-03   -0.87562E-04 18008   0.218E-01    0.870E-02
DAV:  29    -0.469837347201E+03    0.71168E-04   -0.36061E-04 18104   0.148E-01    0.628E-02
DAV:  30    -0.469837342600E+03    0.46013E-05   -0.14959E-04 18080   0.952E-02    0.331E-02
DAV:  31    -0.469837353154E+03   -0.10554E-04   -0.80727E-05 16488   0.562E-02    0.306E-02
DAV:  32    -0.469837352078E+03    0.10763E-05   -0.20656E-05 13072   0.522E-02    0.267E-02
DAV:  33    -0.469837351982E+03    0.95322E-07   -0.84112E-06  8336   0.315E-02
   1 F= -.46983735E+03 E0= -.46983608E+03  d E =-.253438E-02  mag=    12.0004
```

```
  FREE ENERGIE OF THE ION-ELECTRON SYSTEM (eV)
  ---------------------------------------------------
  free  energy   TOTEN  =      -469.83735198 eV

  energy  without entropy=     -469.83481760  energy(sigma->0) =     -469.83608479
 POSITION                                       TOTAL-FORCE (eV/Angst)
 -----------------------------------------------------------------------------------
      9.20207      7.92088      9.02373         0.002153     -0.005003     -0.009784
      9.24131      8.29826      6.32180        -0.005455     -0.027142     -0.355984
      9.41996     13.51743      6.30578        -0.006378      0.001146      0.005939
      8.99909     13.85999      9.01655         0.006129     -0.002935      0.000196
      9.06493      5.38283      6.82675         0.014519     -0.002387     -0.011364
      9.10940     10.91823      8.35965         0.055166     -0.005547      0.017870
      4.21676     12.32837      7.74142        -0.011257     -0.015332      0.001684
      4.22369     14.94275      7.58435        -0.010058      0.015809      0.002744
      4.12109      6.96809      1.33972         0.005278      0.011983      0.012783
      4.17184      9.71686      1.76479         0.005216     -0.016269     -0.011292
      6.76917     14.91286      7.47363         0.011809      0.007876     -0.003076
      6.77847     12.38465      7.60440        -0.000233      0.008704     -0.003237
      3.21951      3.91016      4.56978        -0.000748      0.004864      0.001542
      3.12462     12.29254      4.29910        -0.003732      0.014489      0.007852
      5.34047     13.52936      5.88163        -0.010242      0.004968     -0.021658
      5.70746      2.82265      3.30152         0.011446     -0.002958      0.029159
      5.35335      8.07655      3.24748         0.007882     -0.008884      0.008909
      5.69459      8.27546      5.93567        -0.001904     -0.000247      0.003062
      5.32183     10.98965      3.79096         0.020611     -0.003642     -0.006402
      5.72610      5.36236      5.39219        -0.015047      0.008076     -0.000286
      7.95205      6.87139      4.71350        -0.082416     -0.078611     -0.044035
      7.91773      9.44710      4.52362        -0.003375     -0.026468     -0.037164
      4.20546      6.80477      7.52269         0.020547      0.009351      0.001939
      4.23072      9.34543      7.75703         0.003726      0.013035      0.021453
      3.09588      9.48062      4.46965        -0.090979     -0.080573     -0.055661
      3.13020      6.90491      4.65953         0.006885     -0.020853     -0.040566
      6.84247      9.54724      1.66046         0.002929     -0.005687      0.001977
      6.81721      7.00658      1.42612         0.026192     -0.029254     -0.011855
      1.80662      8.05375      2.86135        -0.017694     -0.043737     -0.417203
      1.84586      8.43113      0.15942        -0.001050      0.005884      0.035720
      2.04884      2.49202      0.16660        -0.004469      0.001569     -0.003858
      1.62797      2.83458      2.87737         0.005050      0.004281     -0.008569
      1.93853      5.43378      0.82350        -0.060378      0.010526     -0.006823
      1.98300     10.96918      2.35640        -0.022605     -0.004223     -0.000024
      4.27876      1.43915      1.70952        -0.011553     -0.004720      0.002615
      4.26946      3.96736      1.57875        -0.003312     -0.003341      0.005937
      7.82842     12.44185      4.61337         0.003506      0.003483     -0.002463
      7.92331      4.05947      4.88405        -0.004218      0.008039     -0.006841
      6.83117      4.02364      1.44173         0.016131      0.022763      0.000130
      6.82424      1.40926      1.59880         0.010029     -0.013791     -0.002691
      6.92684      9.38392      7.84343        -0.020746     -0.020359     -0.004732
      6.87609      6.63515      7.41836        -0.008548      0.007910      0.001419
      1.82951      8.16657      4.57520         0.205576      0.317049      0.882587
      1.83514      2.64470      4.59157         0.005797     -0.023133      0.002490
      5.55398      2.72952      1.57580        -0.023524     -0.003375     -0.011085
      5.51633      8.28167      1.53047        -0.039313      0.025083     -0.008999
      5.49395     13.62249      7.60735         0.019367     -0.015777     -0.024512
      5.53160      8.07034      7.65268         0.006753      0.009181     -0.010638
      7.38733      5.37275      6.13114        -0.004641     -0.032937      0.035488
      3.66060     10.97926      3.05201        -0.002529     -0.014398      0.046658
      3.69294      5.33136      6.06936        -0.007107      0.003944      0.004616
      7.35499     11.02065      3.11379        -0.000427      0.007216      0.013326
      0.00092      5.53130      0.00000        -0.007220     -0.008659     -0.012648
      3.68883      5.53130      0.00000         0.008459     -0.006988     -0.014648
 -----------------------------------------------------------------------------------
    total drift:                                0.000008     -0.000461      0.001962
```

## Frequencies at the wave vectors that the supercell holds, in THz
